# Inelastic neutron scattering: YMnCNO3, polymorph S3

The nominal charges in YMnCNO3 are Y +3, Mn +2, C +4, N -3 and O -2.

Inelastic neutron scattering of polymorph S3: peaks of a powder's coherent one-phonon spectrum at 20 K, from the learned potential's phonons, averaged over Q from 2 to 10 1/Å
A peak is a bin, 1.30 meV wide, that stands over three combined standard errors above the dip between it and any higher one. The search starts after the first bin that lies wholly above 0.1 THz, and at most the ten highest are listed.
| Energy (meV) | THz | S (fm² per meV and atom) | Standard error of S over ten batches of directions |
| --- | --- | --- | --- |
| 5.8 | 1.41 | 0.0900 | ±0.0030 |
| 12.3 | 2.98 | 0.1196 | ±0.0030 |
| 27.9 | 6.74 | 0.1083 | ±0.0019 |
| 33.1 | 8.00 | 0.1228 | ±0.0017 |
| 37.0 | 8.94 | 0.0995 | ±0.0017 |
| 49.9 | 12.07 | 0.0496 | ±0.0023 |
| 55.1 | 13.33 | 0.0247 | ±0.0006 |
| 83.6 | 20.23 | 0.0593 | ±0.0012 |
| 107.0 | 25.87 | 0.0333 | ±0.0007 |
| 164.1 | 39.67 | 0.0263 | ±0.0007 |

Limits and warnings
The bars cover the sampling alone. Incoherent scattering, absorption, scattering by several phonons and the modes' widths are left out, as is which Q and E an instrument can reach.
In S3 45% of the rms force at 600 K isn't harmonic, so its values at that temperature and above are rough.
For Mn in S3 55% of the rms force isn't harmonic at 300 K, so that element's motion is rough from there.
No separate long-range electric term is added to the phonons, so the splitting of longitudinal from transverse optical modes is missing at Γ and rough near it.
The potential has no spins, and magnetic scattering is left out.

Wall time and hardware
The phonons, the pair distributions and the neutron spectra together, in the learned potential, for S3 (28 atoms in the cell): 43 s on one H100 and 20 CPU cores, both shared with up to five other calculations.
